# Optical properties: K2TlAgHg2Sb6O18, polymorph F1-15

The nominal charges in K2TlAgHg2Sb6O18 are K +1, Tl +1, Ag +1, Hg +1, Sb +5 and O -2.

Optical properties of K2TlAgHg2Sb6O18 in polymorph F1-15
Structure: F1-15 (P1), 60 atoms
Method: independent electrons in r²SCAN+rVV10, shifted by 0.62 eV to HSE06's gap
Left out: excitons, local fields (not in the ±; a field response has them), transitions that need a phonon, spin–orbit coupling in the spectrum, bands over 25 eV up
Not converged: absorption just above the edge, and so its onset and a film's efficiency


VASP, diagonal of the static dielectric tensor before the shift (principal values and birefringence use the whole tensor)
     E(ev)        X           Y           Z
    0.000000    4.459501    4.493362    4.325763

VASP, HSE06's levels at the band edges (eV)
 k-point     4 :       0.5000    0.5000    0.0000
  band No.  band energies     occupation
    289       3.4585      2.00000
    290       3.7437      2.00000
    291       6.8841      0.00000
    292       7.1414      0.00000
 k-point     1 :       0.0000    0.0000    0.0000
  band No.  band energies     occupation
    289       3.3657      2.00000
    290       3.5321      2.00000
    291       6.1213      0.00000
    292       7.1549      0.00000

Direct transitions in r²SCAN+rVV10, with oscillator strengths f along x, y, z
lowest: 1.966 eV at Γ, (O p 42%, Ag d 18% and Hg s 18%) → (Sb s 45%, O p 28% and O s 14%), f = 0.0010, 0.0053, 0.0001
lowest with f ≥ 0.05: 2.431 eV at (0.5, 0.333, 0), (O p 43%, Ag d 21% and Hg s 16%) → (Hg s 36% and O p 28%), f = 0.5377, 0.2997, 0.0703

First and highest prominent peaks of the mean ε₂ below 13 eV
3.50 eV: 2.08, O p → O p 14% and O p → Hg s 13%
7.38 eV: 3.08, O p → O p 23% and O p → Sb s 15%
10.16 eV: 4.02, O p → O p 16% and O p → Sb p 15%

Highest prominent peak of the loss function below 25 eV
22.7 eV: 0.98
the last 2 eV aren't reliable (no local fields, and the bands are running out)

Colour of daylight after 10 µm (CIELAB)
after the shift: L* 99, a* -24, b* 64
with no shift: L* 43, a* 82, b* 74

Values (± is the change between k-meshes, and at least the last digit)
Gap in r²SCAN+rVV10 (eV): 1.75
Gap in HSE06 (eV): 2.38 ± 0.03
Least direct gap after the shift (eV): 2.59 ± 0.03
Gap in HSE06 with r²SCAN's spin–orbit change (eV): 2.37 ± 0.03
Mean electronic permittivity after the shift: 4.13 ± 0.02
Most that the missing bands could add to it, by the sum rule: 0.85
Mean permittivity with no shift: 4.43
Mean index at 589 nm: 2.138 ± 0.007
Birefringence at 589 nm without local fields: 0.116 ± 0.026
Energy at which absorption first reaches 1 per µm (eV): 2.79 ± 0.03
Absorption 0.5 eV above the least direct gap (1/µm): 8.0 ± 4.5
Exciton's radius in the hydrogen model (Å): 4.6 (under the model's least radius, 8; binding: no value)
Ideal solar efficiency of a 500 nm film (%): 6.5 ± 0.5
Solar limit of a perfect absorber with the same gap (%): 14.9 ± 0.6



Wall time and hardware
Rough PBE steps, only to start the orbitals (for the spectrum), in VASP at 600 eV, 60 atoms of F1-15 (P1), 8 k-points, 344 bands: 1062 s on 16 CPU cores (AMD EPYC)
r²SCAN+rVV10, self-consistent (for the spectrum), in VASP at 600 eV, 60 atoms of F1-15 (P1), 8 k-points, 344 bands: 845 s on 16 CPU cores (AMD EPYC)
r²SCAN+rVV10, dielectric function at the held density (for the spectrum), in VASP at 600 eV, 60 atoms of F1-15 (P1), 2 k-points, 544 bands: 341 s on 16 CPU cores (AMD EPYC)
r²SCAN+rVV10, dielectric function at the held density (for the spectrum), in VASP at 600 eV, 60 atoms of F1-15 (P1), 9 k-points, 544 bands: 1617 s on 16 CPU cores (AMD EPYC)
r²SCAN+rVV10, dipoles at single k-points at the held density (for the spectrum), in VASP at 600 eV, 60 atoms of F1-15 (P1), 3 k-points, 352 bands: 745 s on 16 CPU cores (AMD EPYC)
Rough PBE steps, only to start the orbitals (for HSE06's gap), in VASP at 500 eV, 60 atoms of F1-15 (P1), 4 k-points, 344 bands: 413 s on 16 CPU cores (AMD EPYC)
r²SCAN, self-consistent (for HSE06's gap), in VASP at 500 eV, 60 atoms of F1-15 (P1), 4 k-points, 344 bands: 379 s on 16 CPU cores (AMD EPYC)
r²SCAN, continued with the band edges' points (for HSE06's gap), in VASP at 500 eV, 60 atoms of F1-15 (P1), 5 k-points, 344 bands: 384 s on 16 CPU cores (AMD EPYC)
HSE06, self-consistent from converged r²SCAN orbitals (for HSE06's gap), in VASP at 500 eV, 60 atoms of F1-15 (P1), 5 k-points, 304 bands: 5324 s on 16 CPU cores (AMD EPYC)
Rough PBE steps, only to start the orbitals (for the error bar of HSE06's gap), in VASP at 500 eV, 60 atoms of F1-15 (P1), 2 k-points, 344 bands: 263 s on 16 CPU cores (AMD EPYC)
r²SCAN, self-consistent (for the error bar of HSE06's gap), in VASP at 500 eV, 60 atoms of F1-15 (P1), 2 k-points, 344 bands: 317 s on 16 CPU cores (AMD EPYC)
r²SCAN, continued with the band edges' points (for the error bar of HSE06's gap), in VASP at 500 eV, 60 atoms of F1-15 (P1), 3 k-points, 344 bands: 308 s on 16 CPU cores (AMD EPYC)
HSE06, self-consistent from converged r²SCAN orbitals (for the error bar of HSE06's gap), in VASP at 500 eV, 60 atoms of F1-15 (P1), 3 k-points, 304 bands: 2225 s on 16 CPU cores (AMD EPYC)
Rough PBE steps, only to start the orbitals (for the spin–orbit change), in VASP at 500 eV, 60 atoms of F1-15 (P1), 4 k-points, 345 bands: 171 s on 60 CPU cores (AMD EPYC)
r²SCAN, self-consistent (for the spin–orbit change), in VASP at 500 eV, 60 atoms of F1-15 (P1), 4 k-points, 345 bands: 151 s on 60 CPU cores (AMD EPYC)
r²SCAN, continued with the band edges' points (for the spin–orbit change), in VASP at 500 eV, 60 atoms of F1-15 (P1), 5 k-points, 345 bands: 99 s on 60 CPU cores (AMD EPYC)
Rough PBE steps, only to start the orbitals of spinors (for the spin–orbit change), in VASP at 500 eV, 60 atoms of F1-15 (P1), 4 k-points, 690 bands: 738 s on 60 CPU cores (AMD EPYC)
r²SCAN with spin–orbit coupling, self-consistent (for the spin–orbit change), in VASP at 500 eV, 60 atoms of F1-15 (P1), 4 k-points, 690 bands: 769 s on 60 CPU cores (AMD EPYC)
r²SCAN with spin–orbit coupling, continued with the band edges' points (for the spin–orbit change), in VASP at 500 eV, 60 atoms of F1-15 (P1), 5 k-points, 690 bands: 591 s on 60 CPU cores (AMD EPYC)

Further known sources of error: the limited number of empty bands.
